# Phonons of CsNO3 in DFT: Cs2KZn6H12Au3N6O30

Calculated with VASP (r²SCAN+rVV10) and phonopy.

## The displacements

| Run | Atom | Displacement (Å) | Energy above the undisplaced cell (meV) | Restoring force over displacement (eV/Å²) | Electronic steps |
| --- | --- | --- | --- | --- | --- |
| 1 | N 1 | 0.0200 0.0000 0.0000 | 13.27 | 66.831 | 11 |
| 2 | N 1 | −0.0100 0.0173 0.0000 | 13.05 | 67.238 | 11 |
| 3 | N 1 | 0.0000 0.0000 0.0200 | 10.93 | 55.903 | 11 |
| 4 | N 7 | 0.0200 0.0000 0.0000 | 8.66 | 44.232 | 11 |
| 5 | N 7 | −0.0100 0.0173 0.0000 | 12.58 | 63.413 | 11 |
| 6 | N 7 | 0.0000 0.0000 0.0200 | 11.15 | 56.577 | 11 |
| 7 | N 13 | 0.0200 0.0000 0.0000 | 8.11 | 41.645 | 11 |
| 8 | N 13 | −0.0100 0.0173 0.0000 | 12.77 | 63.872 | 11 |
| 9 | N 13 | 0.0000 0.0000 0.0200 | 11.98 | 60.674 | 11 |
| 10 | O 19 | 0.0200 0.0000 0.0000 | 6.32 | 32.328 | 11 |
| 11 | O 19 | −0.0100 0.0173 0.0000 | 3.03 | 15.240 | 11 |
| 12 | O 19 | 0.0000 0.0000 0.0200 | 4.43 | 23.385 | 11 |
| 13 | O 25 | 0.0200 0.0000 0.0000 | 8.31 | 43.181 | 11 |
| 14 | O 25 | −0.0100 0.0173 0.0000 | 8.05 | 40.105 | 11 |
| 15 | O 25 | 0.0000 0.0000 0.0200 | 2.04 | 10.995 | 11 |
| 16 | O 31 | 0.0200 0.0000 0.0000 | 2.34 | 12.383 | 11 |
| 17 | O 31 | −0.0100 0.0173 0.0000 | 4.60 | 23.873 | 11 |
| 18 | O 31 | 0.0000 0.0000 0.0200 | 6.92 | 34.219 | 11 |
| 19 | O 37 | 0.0200 0.0000 0.0000 | 2.30 | 12.468 | 11 |
| 20 | O 37 | −0.0100 0.0173 0.0000 | 6.58 | 34.362 | 11 |
| 21 | O 37 | 0.0000 0.0000 0.0200 | 3.71 | 21.173 | 11 |
| 22 | O 43 | 0.0200 0.0000 0.0000 | 1.84 | 8.917 | 11 |
| 23 | O 43 | −0.0100 0.0173 0.0000 | 6.24 | 32.689 | 11 |
| 24 | O 43 | 0.0000 0.0000 0.0200 | 2.45 | 11.974 | 11 |
| 25 | O 49 | 0.0200 0.0000 0.0000 | 3.75 | 20.214 | 11 |
| 26 | O 49 | −0.0100 0.0173 0.0000 | 2.35 | 11.805 | 11 |
| 27 | O 49 | 0.0000 0.0000 0.0200 | 7.31 | 36.566 | 11 |
| 28 | O 55 | 0.0200 0.0000 0.0000 | 3.51 | 18.841 | 11 |
| 29 | O 55 | −0.0100 0.0173 0.0000 | 3.98 | 20.099 | 11 |
| 30 | O 55 | 0.0000 0.0000 0.0200 | 6.78 | 34.590 | 11 |
| 31 | O 61 | 0.0200 0.0000 0.0000 | 1.47 | 7.727 | 11 |
| 32 | O 61 | −0.0100 0.0173 0.0000 | 8.97 | 46.718 | 11 |
| 33 | O 61 | 0.0000 0.0000 0.0200 | 2.36 | 12.041 | 11 |
| 34 | O 67 | 0.0200 0.0000 0.0000 | 2.47 | 12.698 | 11 |
| 35 | O 67 | −0.0100 0.0173 0.0000 | 3.36 | 18.453 | 11 |
| 36 | O 67 | 0.0000 0.0000 0.0200 | 4.54 | 23.756 | 11 |
| 37 | Cs 73 | 0.0200 0.0000 0.0000 | 0.36 | 2.393 | 11 |
| 38 | Cs 73 | −0.0100 0.0173 0.0000 | 0.23 | 2.090 | 11 |
| 39 | Cs 73 | 0.0000 0.0000 0.0200 | 0.27 | 2.138 | 11 |
| 40 | Cs 79 | 0.0200 0.0000 0.0000 | 0.34 | 2.559 | 11 |
| 41 | Cs 79 | −0.0100 0.0173 0.0000 | 0.31 | 2.482 | 11 |
| 42 | Cs 79 | 0.0000 0.0000 0.0200 | 0.25 | 2.333 | 11 |
| 43 | Cs 85 | 0.0200 0.0000 0.0000 | 0.37 | 2.205 | 11 |
| 44 | Cs 85 | −0.0100 0.0173 0.0000 | 0.20 | 2.002 | 11 |
| 45 | Cs 85 | 0.0000 0.0000 0.0200 | 0.41 | 2.438 | 11 |
| 46 | N 1 | −0.0200 0.0000 0.0000 | 13.36 | 67.912 | 11 |
| 47 | N 1 | 0.0100 −0.0173 0.0000 | 12.83 | 63.729 | 11 |
| 48 | N 1 | 0.0000 0.0000 −0.0200 | 11.46 | 57.571 | 11 |
| 49 | N 7 | −0.0200 0.0000 0.0000 | 8.54 | 43.263 | 11 |
| 50 | N 7 | 0.0100 −0.0173 0.0000 | 12.21 | 62.057 | 11 |
| 51 | N 7 | 0.0000 0.0000 −0.0200 | 11.65 | 58.913 | 11 |
| 52 | N 13 | −0.0200 0.0000 0.0000 | 8.39 | 42.300 | 11 |
| 53 | N 13 | 0.0100 −0.0173 0.0000 | 13.30 | 68.030 | 11 |
| 54 | N 13 | 0.0000 0.0000 −0.0200 | 11.50 | 58.234 | 11 |
| 55 | O 19 | −0.0200 0.0000 0.0000 | 7.00 | 35.786 | 11 |
| 56 | O 19 | 0.0100 −0.0173 0.0000 | 2.73 | 15.052 | 11 |
| 57 | O 19 | 0.0000 0.0000 −0.0200 | 4.89 | 24.691 | 11 |
| 58 | O 25 | −0.0200 0.0000 0.0000 | 7.75 | 38.628 | 11 |
| 59 | O 25 | 0.0100 −0.0173 0.0000 | 8.73 | 45.335 | 11 |
| 60 | O 25 | 0.0000 0.0000 −0.0200 | 2.04 | 10.859 | 11 |
| 61 | O 31 | −0.0200 0.0000 0.0000 | 2.31 | 12.325 | 11 |
| 62 | O 31 | 0.0100 −0.0173 0.0000 | 4.39 | 22.551 | 11 |
| 63 | O 31 | 0.0000 0.0000 −0.0200 | 5.86 | 31.166 | 11 |
| 64 | O 37 | −0.0200 0.0000 0.0000 | 2.42 | 12.554 | 11 |
| 65 | O 37 | 0.0100 −0.0173 0.0000 | 7.66 | 38.368 | 11 |
| 66 | O 37 | 0.0000 0.0000 −0.0200 | 4.66 | 22.146 | 11 |
| 67 | O 43 | −0.0200 0.0000 0.0000 | 1.48 | 9.135 | 11 |
| 68 | O 43 | 0.0100 −0.0173 0.0000 | 6.02 | 30.089 | 11 |
| 69 | O 43 | 0.0000 0.0000 −0.0200 | 2.05 | 12.016 | 11 |
| 70 | O 49 | −0.0200 0.0000 0.0000 | 4.21 | 21.020 | 11 |
| 71 | O 49 | 0.0100 −0.0173 0.0000 | 2.09 | 11.828 | 11 |
| 72 | O 49 | 0.0000 0.0000 −0.0200 | 6.32 | 33.095 | 11 |
| 73 | O 55 | −0.0200 0.0000 0.0000 | 3.64 | 18.370 | 11 |
| 74 | O 55 | 0.0100 −0.0173 0.0000 | 3.92 | 20.853 | 11 |
| 75 | O 55 | 0.0000 0.0000 −0.0200 | 7.49 | 38.285 | 11 |
| 76 | O 61 | −0.0200 0.0000 0.0000 | 1.31 | 7.583 | 11 |
| 77 | O 61 | 0.0100 −0.0173 0.0000 | 8.25 | 40.981 | 11 |
| 78 | O 61 | 0.0000 0.0000 −0.0200 | 2.19 | 12.140 | 11 |
| 79 | O 67 | −0.0200 0.0000 0.0000 | 2.32 | 12.687 | 11 |
| 80 | O 67 | 0.0100 −0.0173 0.0000 | 3.81 | 18.867 | 11 |
| 81 | O 67 | 0.0000 0.0000 −0.0200 | 4.46 | 22.678 | 11 |
| 82 | Cs 73 | −0.0200 0.0000 0.0000 | 0.31 | 2.436 | 11 |
| 83 | Cs 73 | 0.0100 −0.0173 0.0000 | 0.32 | 2.086 | 11 |
| 84 | Cs 73 | 0.0000 0.0000 −0.0200 | 0.30 | 2.153 | 11 |
| 85 | Cs 79 | −0.0200 0.0000 0.0000 | 0.39 | 2.524 | 11 |
| 86 | Cs 79 | 0.0100 −0.0173 0.0000 | 0.40 | 2.497 | 11 |
| 87 | Cs 79 | 0.0000 0.0000 −0.0200 | 0.40 | 2.340 | 11 |
| 88 | Cs 85 | −0.0200 0.0000 0.0000 | 0.22 | 2.196 | 11 |
| 89 | Cs 85 | 0.0100 −0.0173 0.0000 | 0.31 | 2.016 | 11 |
| 90 | Cs 85 | 0.0000 0.0000 −0.0200 | 0.27 | 2.425 | 11 |

## The run that the report quotes

```
DAV:   5    -0.104751639196E+04    0.20799E-01   -0.40717E-02  1088   0.702E-01    0.510E-01
DAV:   6    -0.104751242566E+04    0.39663E-02   -0.42139E-02  1152   0.575E-01    0.200E-01
DAV:   7    -0.104751262316E+04   -0.19750E-03   -0.28809E-03  1128   0.189E-01    0.361E-02
DAV:   8    -0.104751260940E+04    0.13769E-04   -0.10516E-04  1072   0.322E-02    0.304E-02
DAV:   9    -0.104751259694E+04    0.12453E-04   -0.11552E-05   744   0.146E-02    0.130E-02
DAV:  10    -0.104751258948E+04    0.74617E-05   -0.22276E-05   936   0.113E-02    0.315E-03
DAV:  11    -0.104751259112E+04   -0.16362E-05   -0.13071E-06   528   0.463E-03
   1 F= -.10475126E+04 E0= -.10475126E+04  d E =-.189672E-23
```

```
  FREE ENERGIE OF THE ION-ELECTRON SYSTEM (eV)
  ---------------------------------------------------
  free  energy   TOTEN  =     -1047.51259112 eV

  energy  without entropy=    -1047.51259112  energy(sigma->0) =    -1047.51259112
 POSITION                                       TOTAL-FORCE (eV/Angst)
 -----------------------------------------------------------------------------------
     -1.43481      4.99622      8.87225         1.356692     -0.295576      0.117815
     -1.41481      4.99622      1.27290        -0.001482      0.005280      0.006539
      1.74643      5.57061     11.40536        -0.010593     -0.009868      0.005450
      1.74643      5.57061      3.80601        -0.005465     -0.004035      0.008807
     -0.33162      8.02113     13.93849         0.005618     -0.002336      0.006718
     -0.33162      8.02113      6.33914         0.005287      0.000708      0.008307
     -3.76171      8.39772     11.58043        -0.005188      0.002695      0.012213
     -3.76171      8.39772      3.98108         0.001912     -0.004608      0.002423
     -0.02591      1.83738     14.11355         0.003267      0.004841      0.002022
     -0.02591      1.83738      6.51419         0.007070      0.003823      0.006409
      3.78761      8.35285      9.04731        -0.008813      0.004356      0.004589
      3.78761      8.35285      1.44796        -0.005551      0.002179      0.003905
      3.72902      2.24461      8.25480         0.001651      0.004009      0.001093
      3.72902      2.24461      0.65545         0.005127      0.001942     -0.004101
      6.92336      2.10712     10.78792        -0.012344     -0.002763      0.000286
      6.92336      2.10712      3.18857        -0.004632      0.003122     -0.004374
      5.44526      4.94225     13.32103        -0.002200     -0.003099     -0.001338
      5.44526      4.94225      5.72168        -0.008927     -0.009941     -0.015538
     -0.42347      5.11701      9.64583        -0.449502     -0.018139     -0.171792
     -0.42347      5.11701      2.04647         0.005692     -0.004742      0.008427
      1.14615      6.36873     12.17894         0.003431      0.008864      0.009820
      1.14615      6.36873      4.57959         0.000852      0.007452      0.006340
     -0.72268      7.10220     14.71205        -0.006720     -0.001613      0.008225
     -0.72268      7.10220      7.11270        -0.009502     -0.002724      0.011550
     -2.44572      5.65893      9.08188        -0.636787      0.275539      0.059468
     -2.44572      5.65893      1.48253         0.000416      0.000836      0.000377
      1.68797      4.34647     11.61499         0.003389      0.002901      0.002374
      1.68797      4.34647      4.01564        -0.000617     -0.000392     -0.000357
      0.75775      8.58258     14.14811        -0.000117     -0.000768      0.000217
      0.75775      8.58258      6.54876        -0.003105     -0.003699     -0.000673
     -1.33285      4.20095      7.90441        -0.243351      0.032236     -0.011740
     -1.33285      4.20095      0.30506        -0.000320     -0.001070     -0.015583
      2.39418      6.03922     10.43753         0.005933      0.002014     -0.015651
      2.39418      6.03922      2.83818         0.002078      0.000922     -0.016873
     -1.06132      8.34779     12.97064        -0.001346      0.001346     -0.015765
     -1.06132      8.34779      5.37129        -0.002259      0.001184     -0.017759
      1.14512      0.04883     12.27946         0.006542      0.011664      0.017238
      1.14512      0.04883      4.68011         0.002704      0.017429      0.022194
     10.11691      0.96728     14.81258        -0.016429     -0.007693      0.021568
     10.11691      0.96728      7.21323        -0.016204     -0.008853      0.019270
      4.83561      8.27785      9.74634         0.015939     -0.013466      0.020761
      4.83561      8.27785      2.14699         0.014200     -0.010943      0.020812
     -4.04228      7.21798     11.88671        -0.009257     -0.005899     -0.013924
     -4.04228      7.21798      4.28736        -0.009904     -0.002896     -0.009263
      1.13606      2.18427     14.41982         0.006947     -0.007969     -0.009908
      1.13606      2.18427      6.82047         0.005438     -0.009880     -0.012140
      2.90621      9.18570      9.35359         0.005620      0.007629     -0.011274
      2.90621      9.18570      1.75423         0.003744      0.009155     -0.010398
     -3.03764      8.66045     10.59776         0.011242     -0.006766     -0.018221
     -3.03764      8.66045      2.99841         0.007549     -0.002748     -0.011749
     -0.61548      2.33307     13.13087        -0.001537      0.007928     -0.010731
     -0.61548      2.33307      5.53152        -0.003274      0.009814     -0.013722
      3.65312      7.59442      8.06464        -0.004481     -0.005659     -0.013380
      3.65312      7.59442      0.46529        -0.006211     -0.005656     -0.012246
      3.06094      2.57120      9.25710         0.008515     -0.002703      0.002841
      3.06094      2.57120      1.65775         0.004552     -0.001534      0.005681
      6.97456      1.36525     11.79022         0.001018      0.008722      0.000485
      6.97456      1.36525      4.19087        -0.000829      0.004814      0.005641
      6.06214      5.35751     14.32334        -0.004264     -0.003979      0.004512
      6.06214      5.35751      6.72399         0.001596      0.000832      0.014234
      3.92692      1.04451      7.96445        -0.004761     -0.003212     -0.006590
      3.92692      1.04451      0.36510        -0.004236     -0.000818     -0.004395
      7.86372      2.87856     10.49756         0.005258      0.003485     -0.006285
      7.86372      2.87856      2.89821         0.002836     -0.003261     -0.004325
      4.30699      5.37091     13.03068         0.002836      0.003380     -0.005284
      4.30699      5.37091      5.43132         0.009186      0.003176     -0.001551
      4.21695      3.14813     15.11963        -0.003443      0.009182      0.001871
      4.21695      3.14813      7.52028        -0.000690      0.009592      0.001063
      5.89693      2.07792     10.05339        -0.005022     -0.004726      0.001509
      5.89693      2.07792      2.45404        -0.006146     -0.007483      0.002086
      5.98377      4.06793     12.58651         0.010910     -0.002419     -0.000794
      5.98377      4.06793      4.98716         0.010467      0.000890      0.005421
     -1.79577      5.14982     12.47514         0.008152     -0.000025      0.002475
     -1.79577      5.14982      4.87579         0.000808      0.000738     -0.002310
      1.80389      5.16388     15.00825        -0.001312     -0.002426     -0.000711
      1.80389      5.16388      7.40890        -0.016917     -0.002866      0.013550
     -0.00812      8.27425      9.94203         0.008257     -0.007693      0.001695
     -0.00812      8.27425      2.34267         0.002807      0.000438      0.000376
     -3.65453      8.15420     15.13209         0.001664      0.003117      0.003614
     -3.65453      8.15420      7.53274        -0.005059      0.016146     -0.002606
      0.13140      2.05196     10.06586        -0.004892      0.015679      0.001202
      0.13140      2.05196      2.46651        -0.003097     -0.000035      0.003073
      3.52313      8.38179     12.59897         0.000408     -0.003243      0.003217
      3.52313      8.38179      4.99962         0.000818     -0.002777      0.003391
      3.62071      2.00338     12.29842        -0.005267      0.001291     -0.003437
      3.62071      2.00338      4.69907        -0.004326      0.001025     -0.003449
      7.18642      2.13393     14.83153         0.001682     -0.003506     -0.003464
      7.18642      2.13393      7.23218         0.000584     -0.009967     -0.006328
      5.29051      5.15665      9.76530        -0.016470      0.001238      0.001091
      5.29051      5.15665      2.16594         0.002158      0.002861     -0.004217
 -----------------------------------------------------------------------------------
    total drift:                               -0.000756     -0.000372     -0.004421
```

## Frequencies at the wave vectors that the supercell holds, in THz

(0.500, 0.000, 0.000): 1.01 1.07 1.07 1.22 1.24 1.24 1.35 1.35 1.43 1.53 1.60 1.60 1.61 1.67 1.67 1.69 1.78 1.79 1.79 1.84 1.88 1.88 1.89 1.94 1.94 1.98 2.03 2.04 2.04 2.17 2.17 2.17 2.36 2.36 2.40 2.40 2.79 2.79 2.90 2.90 3.06 3.10 3.13 3.13 3.22 3.67 3.67 3.68 3.75 3.76 3.76 3.84 3.93 3.94 3.94 3.99 4.04 4.04 4.10 4.10 4.19 4.19 4.20 4.21 4.33 4.33 4.41 4.49 4.49 4.50 4.75 4.75 4.81 4.85 4.85 4.95 4.99 4.99 5.05 5.13 5.13 21.36 21.36 21.36 21.38 21.38 21.38 21.39 21.39 21.39 21.88 21.89 21.89 21.92 21.92 21.92 21.94 21.95 21.95 25.07 25.07 25.07 25.08 25.08 25.09 25.10 25.11 25.11 32.38 32.40 32.40 32.42 32.44 32.44 32.44 32.45 32.45 40.79 40.79 40.82 40.98 40.98 41.04 41.14 41.14 41.37 42.23 42.39 42.39 42.45 42.55 42.55 42.86 43.07 43.07

Further known sources of error: the phonons' missing dipole–dipole term.
